# Band alignment by G₀W₀ for S2: LuTa3SeBr22

Its self-consistent runs, the preliminary ones and those for corrections included. Energies and band edges depend on the cutoff and k-points, and different programs and functionals share no zero. A gap that is reported also takes in k-points off these meshes
| Program | Functional | Cutoff (eV) | Cell | Å³/atom | k-points | Energy (eV) | Band edges on its mesh (eV) | Pressure (GPa) | Largest force (eV/Å) |
| --- | --- | --- | --- | --- | --- | --- | --- | --- | --- |
| Our DFT code | r2scan+rvv10 | 500 | Lu1Ta3Se1Br22 | 31.279 | 10 | −111482.67643 | 2.6343 4.6983 | −0.110 | 0.0539 |
| Our DFT code | r2scan+rvv10 | 500 | Lu1Ta3Se1Br22 | 31.279 | 26 | −111482.67668 | 2.6307 4.6983 | −0.110 | 0.0539 |
| Our DFT code | r2scan+rvv10 | 500 | Lu1Ta3Se1Br22 | 31.279 | 10 | −111482.67643 | 2.6343 4.6983 |  |  |
| Our DFT code | r2scan+rvv10 | 500 | Br66Ta9Lu3Se3 | 52.127 | 3 | −334446.12937 | −1.2892 0.8046 | −0.045 | 0.1607 |
| Our DFT code | r2scan+rvv10 | 500 | Lu1Ta3Se1Br22 | 31.279 | 10 | −111482.67596 | 2.6289 4.6983 | −0.109 | 0.0539 |
| Our DFT code | r2scan+rvv10 | 500 | Br44Ta6Lu2Se2 | 62.551 | 2 | −222963.48763 | −2.3068 −0.1570 | −0.011 | 0.0853 |
| Our DFT code | r2scan+rvv10 | 500 | Br44Ta6Lu2Se2 | 62.551 | 3 | −222963.48963 | −2.2918 −0.1572 | −0.011 | 0.0849 |
| Our DFT code | r2scan+rvv10 | 500 | Br66Se3Lu3Ta9 | 59.426 | 6 | −334445.94577 | −2.0078 0.1162 | −0.045 | 0.1412 |
| Our DFT code | r2scan+rvv10 | 500 | Lu1Ta3Se1Br22 | 31.279 | 20 | −111482.67643 | 2.6343 4.6983 | −0.110 | 0.0539 |
| Our DFT code | r2scan+rvv10 | 500 | Br44Se2Lu2Ta6 | 73.500 | 2 | −222963.30567 | −3.0311 −0.8447 | −0.031 | 0.0955 |
| Our DFT code | r2scan+rvv10 | 500 | Br44Se2Lu2Ta6 | 73.500 | 6 | −222963.30773 | −3.0135 −0.8448 | −0.032 | 0.0960 |
| Our DFT code | r2scan+rvv10 | 500 | Br66Ta9Lu3Se3 | 65.302 | 3 | −334445.55119 | −2.4405 −0.3908 | −0.040 | 0.2081 |
| Our DFT code | r2scan+rvv10 | 500 | Lu1Ta3Se1Br22 | 31.279 | 11 | −111482.67657 | 2.6226 4.6983 | −0.110 | 0.0540 |
| Our DFT code | r2scan+rvv10 | 500 | Br44Ta6Lu2Se2 | 82.313 | 2 | −222962.93192 | −3.4416 −1.3308 | −0.018 | 0.2635 |
| Our DFT code | r2scan+rvv10 | 500 | Br44Ta6Lu2Se2 | 82.313 | 3 | −222962.93388 | −3.4285 −1.3310 | −0.018 | 0.2634 |
| Our DFT code | r2scan+rvv10 | 500 | Br66Se3Ta9Lu3 | 60.225 | 3 | −334445.72841 | −2.0568 0.0587 | −0.047 | 0.1462 |
| Our DFT code | r2scan+rvv10 | 500 | Lu1Ta3Se1Br22 | 31.279 | 10 | −111482.67636 | 2.6317 4.6983 | −0.110 | 0.0539 |
| Our DFT code | r2scan+rvv10 | 500 | Br44Se2Ta6Lu2 | 74.699 | 2 | −222963.09463 | −3.0741 −0.9116 | −0.030 | 0.0990 |
| Our DFT code | r2scan+rvv10 | 500 | Br44Se2Ta6Lu2 | 74.699 | 3 | −222963.09636 | −3.0622 −0.9119 | −0.030 | 0.0991 |
| Our DFT code | r2scan+rvv10 | 500 | Br66Ta9Lu3Se3 | 52.127 | 2 | −334446.15608 | −1.2950 0.7999 | −0.019 | 0.0701 |
| Our DFT code | r2scan+rvv10 | 500 | Br66Ta9Lu3Se3 | 52.127 | 3 | −334446.15900 | −1.2797 0.7997 | −0.019 | 0.0701 |
| Our DFT code | r2scan+rvv10 | 500 | Lu1Ta3Se1Br22 | 31.279 | 7 | −111482.67525 | 2.6234 4.6983 | −0.109 | 0.0530 |
| VASP | r2scan+rvv10 | 600 | Lu1Ta3Se1Br22 | 31.279 | 10 | −518.90992 |  | −0.023 | 0.0413 |
